# Charges and bonding: Zr5Se4Xe12N24Cl12, polymorph S11

Calculated with VASP (r²SCAN+rVV10, r²SCAN and HSE06).

The nominal charges in Zr5Se4Xe12N24Cl12 are Zr +4, Se +4, Xe +4, N -3 and Cl -1.

Charges and bonding of Zr5Se4Xe12N24Cl12 in polymorph S11
Structure: S11 (P1), 57 atoms
Method: Bader basins of the density in r²SCAN with rVV10, by critic2

Bader charges (e) and basin volumes (Å³), as each element's mean (± is the change with lighter settings and to HSE06, and at least 0.01)
Zr: +2.22 ± 0.03, nominal charge +4, volume 13.0, sites from +2.14 to +2.33
Se: -0.91 ± 0.01, nominal charge +4, volume 37.8, sites from -0.97 to -0.84
Xe: +0.02 ± 0.01, nominal charge +4, volume 57.6, sites from +0.01 to +0.02
N: -0.01 ± 0.01, nominal charge -3, volume 20.5, sites from -0.15 to +0.13
Cl: -0.62 ± 0.01, nominal charge -1, volume 33.7, sites from -0.68 to -0.57
Nominal charges are assumed with the formula, for every polymorph alike, and need not be this structure's oxidation states

Hirshfeld charges (e), as each element's mean
Zr +0.43, Se -0.22, Xe +0.03, N 0.00, Cl -0.14

Least density on the line between neighbours (e/Å³), as a mean, with their mean distance and the ELF there
N–N: 4.81 at 1.10 Å, ELF 0.87
Zr–Cl: 0.46 at 2.51 Å, ELF 0.25
Zr–Se: 0.44 at 2.65 Å, ELF 0.38
Zr–Zr: 0.16 at 3.59 Å, ELF 0.22
Se–Xe: 0.04 at 4.05 Å, ELF 0.03
Xe–N: 0.03 at 3.71 Å, ELF 0.01
Xe–Cl: 0.03 at 4.02 Å, ELF 0.02
Xe–Xe: 0.03 at 4.30 Å, ELF 0.02

Range of the smooth density's electrostatic energy at the nuclei, among each element's sites (eV; not core levels: no exchange, correlation or one-centre terms)
Zr 0.13, Se 0.32, Xe 0.34, N 1.42, Cl 1.26

Wall time and hardware
Rough PBE steps, only to start the orbitals (for the charges), in VASP at 600 eV, 57 atoms of S11 (P1), 8 k-points, 244 bands: 1453 s on 16 CPU cores (Intel(R) Xeon(R) Processor)
r²SCAN+rVV10, self-consistent (for the charges), in VASP at 600 eV, 57 atoms of S11 (P1), 8 k-points, 244 bands: 2854 s on 16 CPU cores (Intel(R) Xeon(R) Processor)
r²SCAN+rVV10, ELF of converged orbitals (for the charges), in VASP at 600 eV, 57 atoms of S11 (P1), 8 k-points, 244 bands: 59 s on 16 CPU cores (Intel(R) Xeon(R) Processor)
Rough PBE steps, only to start the orbitals (for the charges' error bars), in VASP at 500 eV, 57 atoms of S11 (P1), 1 k-point, 244 bands: 108 s on 16 CPU cores (Intel(R) Xeon(R) Processor)
r²SCAN, self-consistent (for the charges' error bars), in VASP at 500 eV, 57 atoms of S11 (P1), 1 k-point, 244 bands: 163 s on 16 CPU cores (Intel(R) Xeon(R) Processor)
HSE06, self-consistent from converged r²SCAN orbitals (for the charges' error bars), in VASP at 500 eV, 57 atoms of S11 (P1), 1 k-point, 224 bands: 470 s on 16 CPU cores (Intel(R) Xeon(R) Processor)
Bader basins in critic2, 57 atoms of S11 (P1), grid 150×192×200: 30.8 s with 16 CPU threads (Intel(R) Xeon(R) Processor)
Hirshfeld charges in critic2, 57 atoms of S11 (P1), grid 150×192×200: 29.7 s with 16 CPU threads (Intel(R) Xeon(R) Processor)
